# More states and competing phases in DFT: Ce3Sc5Al8O24

DFT here is VASP in r²SCAN+rVV10.

S8, as DFT relaxed it:
Pm; a 7.355, b 7.267, c 7.439, α 90.0, β 90.2, γ 90.0
Ce 1a 0.061 0.000 0.499
Ce 1b 0.606 0.500 0.004
Ce 1a 0.565 0.000 0.492
Sc 1b 0.152 0.500 0.498
Sc 1b 0.109 0.500 0.958
Sc 1a 0.060 0.000 0.007
Sc 1b 0.616 0.500 0.506
Sc 1a 0.513 0.000 0.004
Al 2c 0.836 0.749 0.756
Al 2c 0.325 0.254 0.243
Al 2c 0.839 0.256 0.250
Al 2c 0.335 0.250 0.750
O 1a 0.305 0.000 0.284
O 1b 0.355 0.500 0.801
O 1b 0.774 0.500 0.725
O 1a 0.883 0.000 0.217
O 2c 0.581 0.792 0.195
O 2c 0.083 0.288 0.316
O 2c 0.086 0.694 0.706
O 2c 0.584 0.203 0.808
O 2c 0.389 0.690 0.497
O 2c 0.788 0.777 0.504
O 1a 0.309 0.000 0.700
O 1b 0.330 0.500 0.181
O 1b 0.773 0.500 0.286
O 1a 0.895 0.000 0.788
O 2c 0.274 0.803 0.996
O 2c 0.899 0.702 0.003
Ce has 8 or 10 O at 2.30–2.71 Å (uncounted ones from 2.77); Sc has 4 to 8 O at 2.00–2.53 Å (uncounted ones from 2.47); Al has 6 O at 1.84–1.99 Å.

The relaxation of S8 on the coarser k-mesh, printed by the script:
step   energy/eV  volume/Å³  force/(eV/Å)  pressure/GPa  cycles
   1  -494.99617    396.218        0.2633         1.029       5
   2  -495.01504    397.657        0.0388         -0.08      18

VASP's OSZICAR for S8, on the final 3×3×3 k-mesh:
       N       E                     dE             d eps       ncg     rms          rms(c)
DAV:   1    -0.495018319573E+03   -0.49502E+03   -0.15016E-04 10335   0.453E-02    0.138E-02
DAV:   2    -0.495018320409E+03   -0.83633E-06   -0.86191E-06  7065   0.213E-02    0.125E-02
DAV:   3    -0.495018320570E+03   -0.16121E-06   -0.23201E-06  7185   0.137E-02    0.967E-03
DAV:   4    -0.495018320592E+03   -0.22024E-07   -0.17046E-06  6855   0.130E-02    0.444E-03
DAV:   5    -0.495018320680E+03   -0.87468E-07   -0.12971E-06  6750   0.104E-02
   1 F= -.49501832E+03 E0= -.49501832E+03  d E =-.735108E-41  mag=     3.0000

S10, as DFT relaxed it:
Pm; a 7.376, b 7.286, c 7.382, α 90.0, β 90.2, γ 90.0
Ce 1b 0.694 0.500 0.086
Ce 1a 0.653 0.000 0.576
Ce 1a 0.151 0.000 0.582
Sc 1b 0.097 0.500 0.584
Sc 1b 0.201 0.500 0.044
Sc 1b 0.668 0.500 0.591
Sc 1a 0.593 0.000 0.087
Sc 1a 0.159 0.000 0.090
Al 2c 0.418 0.255 0.827
Al 2c 0.408 0.739 0.333
Al 2c 0.920 0.755 0.844
Al 2c 0.922 0.750 0.327
O 2c 0.359 0.204 0.079
O 2c 0.981 0.306 0.085
O 2c 0.482 0.707 0.579
O 2c 0.887 0.783 0.588
O 1b 0.865 0.500 0.789
O 1a 0.984 0.000 0.877
O 1a 0.393 0.000 0.791
O 1b 0.452 0.500 0.879
O 2c 0.670 0.793 0.278
O 2c 0.170 0.309 0.791
O 1b 0.864 0.500 0.387
O 1a 0.974 0.000 0.294
O 1a 0.389 0.000 0.359
O 1b 0.429 0.500 0.265
O 2c 0.671 0.797 0.889
O 2c 0.166 0.293 0.395
Ce has 10 O at 2.34–2.74 Å; Sc has 4 to 8 O at 2.03–2.51 Å (uncounted ones from 2.58); Al has 6 O at 1.82–2.02 Å.

The relaxation of S10 on the coarser k-mesh, printed by the script:
step   energy/eV  volume/Å³  force/(eV/Å)  pressure/GPa  cycles
   1   -494.9651    395.166        0.2246         1.056       5
   2  -494.98211    396.682        0.0378        -0.118      13

VASP's OSZICAR for S10, on the final 3×3×3 k-mesh:
       N       E                     dE             d eps       ncg     rms          rms(c)
DAV:   1    -0.494985492575E+03   -0.49499E+03   -0.17612E-04  9992   0.619E-02    0.597E-03
DAV:   2    -0.494985493734E+03   -0.11587E-05   -0.11964E-05  6400   0.334E-02    0.573E-03
DAV:   3    -0.494985494199E+03   -0.46548E-06   -0.48073E-06  6400   0.188E-02    0.542E-03
DAV:   4    -0.494985494539E+03   -0.34006E-06   -0.32813E-06  6376   0.189E-02    0.421E-03
DAV:   5    -0.494985494951E+03   -0.41166E-06   -0.30318E-06  6232   0.138E-02
   1 F= -.49498549E+03 E0= -.49498549E+03  d E =-.293073E-47  mag=     3.0000

S13, as DFT relaxed it:
P1; a 7.292, b 7.386, c 7.396, α 90.1, β 90.0, γ 90.0
Ce 0.007 0.001 0.495
Ce 0.015 0.993 0.990
Ce 0.501 0.499 0.989
Sc 0.009 0.505 0.420
Sc 0.002 0.445 0.975
Sc 0.563 0.496 0.493
Sc 0.502 0.002 0.053
Sc 0.501 0.936 0.505
Al 0.745 0.248 0.738
Al 0.262 0.257 0.251
Al 0.261 0.256 0.729
Al 0.748 0.252 0.244
Al 0.755 0.749 0.238
Al 0.256 0.744 0.244
Al 0.250 0.738 0.739
Al 0.757 0.745 0.747
O 0.505 0.317 0.277
O 0.782 0.500 0.805
O 0.195 0.299 0.489
O 0.699 0.003 0.290
O 0.001 0.225 0.782
O 0.288 0.001 0.683
O 0.303 0.205 0.994
O 0.309 0.003 0.288
O 0.719 0.000 0.678
O 0.790 0.692 0.491
O 0.199 0.502 0.190
O 0.003 0.793 0.231
O 0.703 0.802 0.993
O 0.003 0.785 0.768
O 0.002 0.222 0.208
O 0.703 0.203 0.992
O 0.504 0.309 0.694
O 0.504 0.707 0.688
O 0.505 0.705 0.291
O 0.305 0.798 0.994
O 0.796 0.312 0.490
O 0.219 0.499 0.807
O 0.804 0.503 0.190
O 0.207 0.705 0.490
Ce has 7 or 12 O at 2.25–2.78 Å (uncounted ones from 2.75); Sc has 6 O at 2.05–2.39 Å; Al has 6 O at 1.83–2.02 Å.

The relaxation of S13 on the coarser k-mesh, printed by the script:
step   energy/eV  volume/Å³  force/(eV/Å)  pressure/GPa  cycles
   1  -495.00505    396.918          0.16         0.958       5
   2  -495.00504    396.918        0.1613          0.96       5
   3  -495.02125    398.296         0.035         -0.05      16

VASP's OSZICAR for S13, on the final 3×3×3 k-mesh:
       N       E                     dE             d eps       ncg     rms          rms(c)
DAV:   1    -0.495025779929E+03   -0.49503E+03   -0.14568E-04 15972   0.882E-02    0.108E-02
DAV:   2    -0.495025780847E+03   -0.91769E-06   -0.71517E-06  9222   0.264E-02    0.105E-02
DAV:   3    -0.495025781670E+03   -0.82309E-06   -0.29708E-06  8862   0.167E-02    0.951E-03
DAV:   4    -0.495025784505E+03   -0.28350E-05   -0.30391E-06  8835   0.169E-02    0.601E-03
DAV:   5    -0.495025784996E+03   -0.49064E-06   -0.19365E-06  7782   0.129E-02
   1 F= -.49502578E+03 E0= -.49502578E+03  d E =-.123181E-20  mag=     3.0000

S14, as DFT relaxed it:
Pm; a 5.076, b 14.785, c 5.269, α 90.0, β 90.3, γ 90.0
Ce 1b 0.010 0.500 0.532
Ce 1a 0.012 0.000 0.544
Ce 1b 0.488 0.500 0.034
Sc 2c 0.984 0.751 0.430
Sc 2c 0.513 0.754 0.936
Sc 1a 0.478 0.000 0.062
Al 2c 0.006 0.365 0.997
Al 2c 0.004 0.874 0.999
Al 2c 0.491 0.365 0.501
Al 2c 0.500 0.873 0.497
O 1b 0.943 0.500 0.996
O 2c 0.114 0.754 0.037
O 1a 0.883 0.000 0.991
O 2c 0.703 0.342 0.206
O 2c 0.708 0.843 0.204
O 2c 0.199 0.385 0.298
O 2c 0.213 0.897 0.285
O 1b 0.555 0.500 0.495
O 2c 0.385 0.756 0.545
O 1a 0.568 0.000 0.457
O 2c 0.296 0.387 0.796
O 2c 0.317 0.902 0.811
O 2c 0.793 0.342 0.705
O 2c 0.807 0.846 0.697
Ce has 8 O at 2.29–2.74 Å (uncounted ones from 2.77); Sc has 6 to 8 O at 2.09–2.49 Å (uncounted ones from 2.56); Al has 6 O at 1.85–2.03 Å.

The relaxation of S14 on the coarser k-mesh, printed by the script:
step   energy/eV  volume/Å³  force/(eV/Å)  pressure/GPa  cycles
   1  -494.93762    393.757        0.2587         1.091       5
   2  -494.95706    395.506        0.0425        -0.114      13
   3  -494.95774    395.395        0.0309         0.065      16

VASP's OSZICAR for S14, on the final 5×5×2 k-mesh:
       N       E                     dE             d eps       ncg     rms          rms(c)
DAV:   1    -0.494963104265E+03   -0.49496E+03   -0.21818E-04 28590   0.646E-02    0.134E-02
DAV:   2    -0.494963105290E+03   -0.10256E-05   -0.12042E-05 19700   0.218E-02    0.116E-02
DAV:   3    -0.494963105573E+03   -0.28322E-06   -0.22485E-06 18000   0.139E-02    0.914E-03
DAV:   4    -0.494963106186E+03   -0.61291E-06   -0.18156E-06 17230   0.133E-02    0.483E-03
DAV:   5    -0.494963106372E+03   -0.18561E-06   -0.13568E-06 16370   0.123E-02
   1 F= -.49496311E+03 E0= -.49496311E+03  d E =-.186571E-34  mag=     3.0000

S15, as DFT relaxed it:
Pm; a 5.105, b 14.676, c 5.281, α 90.0, β 90.3, γ 90.0
Ce 2c 0.009 0.250 0.535
Ce 1a 0.510 0.000 0.976
Sc 1b 0.982 0.500 0.424
Sc 1a 0.980 0.000 0.441
Sc 2c 0.480 0.255 0.063
Sc 1b 0.511 0.500 0.938
Al 2c 0.004 0.127 0.002
Al 2c 0.002 0.380 0.994
Al 2c 0.503 0.126 0.505
Al 2c 0.496 0.380 0.500
O 2c 0.884 0.253 0.990
O 1b 0.114 0.500 0.032
O 1a 0.065 0.000 0.039
O 2c 0.737 0.105 0.239
O 2c 0.702 0.408 0.199
O 2c 0.236 0.148 0.269
O 2c 0.207 0.358 0.287
O 2c 0.564 0.255 0.460
O 1b 0.380 0.500 0.549
O 1a 0.387 0.000 0.517
O 2c 0.310 0.154 0.802
O 2c 0.312 0.351 0.811
O 2c 0.807 0.099 0.705
O 2c 0.805 0.407 0.694
Ce has 8 O at 2.30–2.66 Å; Sc has 6 or 8 O at 2.09–2.51 Å; Al has 6 O at 1.87–1.95 Å.

The relaxation of S15 on the coarser k-mesh, printed by the script:
step   energy/eV  volume/Å³  force/(eV/Å)  pressure/GPa  cycles
   1  -494.93981    393.695        0.1078         1.091       5
   2  -494.95181    395.464        0.0401         0.073      19
   3  -494.95236    395.709         0.013        -0.145      16

VASP's OSZICAR for S15, on the final 5×5×2 k-mesh:
       N       E                     dE             d eps       ncg     rms          rms(c)
DAV:   1    -0.494956624010E+03   -0.49496E+03   -0.12094E-04 22940   0.533E-02    0.758E-03
DAV:   2    -0.494956625196E+03   -0.11860E-05   -0.12320E-05 18860   0.355E-02    0.766E-03
DAV:   3    -0.494956625682E+03   -0.48683E-06   -0.55131E-06 17910   0.200E-02    0.793E-03
DAV:   4    -0.494956626116E+03   -0.43344E-06   -0.38049E-06 17440   0.196E-02    0.847E-03
DAV:   5    -0.494956625703E+03    0.41284E-06   -0.30983E-06 16940   0.149E-02
   1 F= -.49495663E+03 E0= -.49495663E+03  d E =-.498190E-22  mag=     3.0000
